# More states and competing phases in DFT: Sr3V5F26

DFT here is VASP in r²SCAN+rVV10.

VF5, as DFT relaxed it:
Pnma; a 7.331, b 5.378, c 15.785, α 90.0, β 90.0, γ 90.0
V 4c 0.457 0.750 0.858
V 4c 0.104 0.250 0.879
F 8d 0.395 0.014 0.121
F 4c 0.240 0.750 0.462
F 4c 0.482 0.750 0.277
F 8d 0.528 0.986 0.416
F 8d 0.230 0.999 0.331
F 4c 0.150 0.250 0.456
F 4c 0.021 0.250 0.250
V has 6 F at 1.70–1.97 Å.

The relaxation of VF5 on the coarser k-mesh, printed by the script:
step   energy/eV  volume/Å³  force/(eV/Å)  pressure/GPa  cycles
   1  -380.31568    642.872        0.4765        -2.719      10
   2  -380.34868    630.096         0.464        -2.436      13
   3  -380.42682    620.015        0.2415        -1.018      13
   4  -380.44041    626.152        0.1212         0.256      12
   5  -380.45122    622.334        0.0121        -0.067      13

VASP's OSZICAR for VF5, on the final 4×3×2 k-mesh:
       N       E                     dE             d eps       ncg     rms          rms(c)
DAV:   1    -0.385477101492E+03   -0.38548E+03   -0.10659E+01 10356   0.471E+01    0.163E+01
DAV:   2    -0.385435521977E+03    0.41580E-01   -0.14447E+01  9904   0.666E+01    0.200E+01
DAV:   3    -0.380480484511E+03    0.49550E+01   -0.31534E+00  9400   0.444E+01    0.208E+00
DAV:   4    -0.380464058134E+03    0.16426E-01   -0.43765E-01 10984   0.529E+00    0.130E+00
DAV:   5    -0.380453839894E+03    0.10218E-01   -0.38479E-02 11296   0.272E+00    0.726E-01
DAV:   6    -0.380451860019E+03    0.19799E-02   -0.12582E-02 10920   0.176E+00    0.253E-01
DAV:   7    -0.380452130320E+03   -0.27030E-03   -0.19119E-03 10952   0.475E-01    0.171E-01
DAV:   8    -0.380451900002E+03    0.23032E-03   -0.35883E-04 10024   0.342E-01    0.869E-02
DAV:   9    -0.380451992179E+03   -0.92177E-04   -0.21729E-04  8528   0.233E-01    0.844E-02
DAV:  10    -0.380451965250E+03    0.26929E-04   -0.85970E-05  6560   0.143E-01    0.367E-02
DAV:  11    -0.380451966056E+03   -0.80553E-06   -0.49114E-05  4312   0.621E-02
   1 F= -.38045197E+03 E0= -.38045197E+03  d E =-.435662E-21

SrV2F12, as DFT relaxed it:
P-1; a 4.611, b 4.637, c 8.802, α 79.4, β 89.7, γ 82.1
Sr 1h 0.500 0.500 0.500
V 2i 0.906 0.189 0.226
F 2i 0.136 0.849 0.283
F 2i 0.337 0.473 0.787
F 2i 0.255 0.911 0.927
F 2i 0.043 0.302 0.404
F 2i 0.828 0.644 0.879
F 2i 0.630 0.033 0.361
Sr has 12 F at 2.62–2.73 Å; V has 6 F at 1.71–1.87 Å.

The relaxation of SrV2F12 on the coarser k-mesh, printed by the script:
step   energy/eV  volume/Å³  force/(eV/Å)  pressure/GPa  cycles
   1  -133.20392    245.671        0.6199         -2.46       8
   2  -133.23497    240.789        0.6146        -2.439      12
   3  -133.29348     231.85        0.5975        -2.359      12
   4  -133.33933    224.736        0.5755        -2.172      13
   5  -133.38196    218.724        0.5852        -2.015      13
   6  -133.42696    213.256        0.4955        -1.565      12
   7  -133.47247    207.381        0.3832        -1.073      13
   8  -133.50399     201.67        0.2341         0.761      12
   9   -133.4888     198.72        0.4152        -0.707      12
  10  -133.51438    203.251        0.1939         0.186      12
  11  -133.51722    203.473        0.1692        -0.673      12
  12  -133.52353    200.294        0.1532         0.207      11
  13  -133.52896    201.299        0.1599         0.488      11
  14  -133.53803    200.938        0.1351         0.293      12
  15  -133.55158    200.391        0.1433         0.008      12
  16  -133.56145    199.419        0.2027        -0.077      11
  17  -133.57389    199.269        0.2775        -0.183      11
  18  -133.58978    198.414        0.4393        -0.249      12
  19  -133.61182    199.174         0.415        -0.256      12
  20  -133.63076    198.621        0.3429        -0.198      12
  21  -133.63783    196.009        0.4994         0.752      12
  22  -133.64945    197.025        0.2273         0.031      11
  23   -133.6636    197.749        0.4367         -0.75      13
  24  -133.66698    196.474        0.2985         1.013      12
  25  -133.69539    196.019        0.2214         0.597      11
  26  -133.72386    192.828        0.1844         0.015      12
  27  -133.74728    191.241        0.2416        -0.025      12
  28  -133.77749    189.183        0.2819        -0.058      11
  29  -133.81091    188.117        0.3659        -0.037      12
  30  -133.84171    186.589        0.3801        -0.056      11
  31  -133.86906    186.365        0.3821        -0.283      12
  32   -133.8885    185.502        0.3917         0.379      12
  33  -133.88077    185.702        0.3175        -0.708      11
  34  -133.89929    183.498        0.1938         0.328      11
  35  -133.90227    185.018        0.1932        -0.034      12
  36  -133.91009    183.837        0.2051          0.03      11
  37  -133.91051    183.975          0.09         0.089      11
  38  -133.91336    184.009        0.0906         0.012      12
  39  -133.91343    183.732        0.0639        -0.082      13
  40  -133.91166    182.423         0.041         0.304      14
  41  -133.91349    183.201        0.0335         0.075      13

VASP's OSZICAR for SrV2F12, on the final 5×5×3 k-mesh:
       N       E                     dE             d eps       ncg     rms          rms(c)
DAV:   1    -0.150698041352E+03   -0.15070E+03   -0.33879E+01 11824   0.160E+02    0.224E+01
DAV:   2    -0.136856892587E+03    0.13841E+02   -0.27302E+01 11752   0.115E+02    0.153E+01
DAV:   3    -0.134892960013E+03    0.19639E+01   -0.79825E+00 11856   0.787E+01    0.679E+00
DAV:   4    -0.134067587708E+03    0.82537E+00   -0.14473E+00 11512   0.226E+01    0.335E+00
DAV:   5    -0.134201319400E+03   -0.13373E+00   -0.10273E+00 11064   0.247E+01    0.318E+00
DAV:   6    -0.133960914231E+03    0.24041E+00   -0.47341E-01 11440   0.133E+01    0.181E+00
DAV:   7    -0.133919688299E+03    0.41226E-01   -0.11146E-01 11728   0.519E+00    0.803E-01
DAV:   8    -0.133919278049E+03    0.41025E-03   -0.16147E-02 10384   0.101E+00    0.624E-01
DAV:   9    -0.133917465419E+03    0.18126E-02   -0.13503E-02 11528   0.278E+00    0.367E-01
DAV:  10    -0.133916004809E+03    0.14606E-02   -0.50069E-03 11248   0.189E+00    0.181E-01
DAV:  11    -0.133916114619E+03   -0.10981E-03   -0.90164E-04 11184   0.392E-01    0.127E-01
DAV:  12    -0.133915964860E+03    0.14976E-03   -0.33859E-04 11040   0.543E-01    0.597E-02
DAV:  13    -0.133915956614E+03    0.82461E-05   -0.19996E-04 10904   0.133E-01    0.256E-02
DAV:  14    -0.133915951140E+03    0.54735E-05   -0.92545E-06  6072   0.749E-02    0.926E-03
DAV:  15    -0.133915951740E+03   -0.59978E-06   -0.82226E-06  4320   0.585E-02
   1 F= -.13391595E+03 E0= -.13391595E+03  d E =-.395370E-15

SrVF5, as DFT relaxed it:
P21/c; a 7.022, b 7.199, c 14.617, α 90.0, β 94.8, γ 90.0
Sr 4e 0.000 0.156 0.638
Sr 4e 0.692 0.663 0.584
V 4e 0.810 0.184 0.874
V 4e 0.506 0.120 0.664
F 4e 0.955 0.327 0.965
F 4e 0.652 0.079 0.959
F 4e 0.597 0.365 0.850
F 4e 0.974 0.313 0.794
F 4e 0.693 0.492 0.091
F 4e 0.310 0.304 0.069
F 4e 0.313 0.339 0.244
F 4e 0.701 0.448 0.268
F 4e 0.643 0.160 0.151
F 4e 0.005 0.511 0.394
Sr has 9 F at 2.44–2.89 Å; V has 6 F at 1.87–2.03 Å.

The relaxation of SrVF5 on the coarser k-mesh, printed by the script:
step   energy/eV  volume/Å³  force/(eV/Å)  pressure/GPa  cycles
   1  -605.43689    748.437        0.1569        -1.559      39
   2  -605.48424    733.567        0.1707         -0.46      17
   3  -605.50313    734.475        0.0272         0.054      22
   4  -605.50248    736.353        0.0143        -0.069      18

VASP's OSZICAR for SrVF5, on the final 4×3×2 k-mesh:
       N       E                     dE             d eps       ncg     rms          rms(c)
DAV:   1     0.117544503577E+05    0.11754E+05   -0.22561E+05 15795   0.200E+03
DAV:   2     0.167430544624E+04   -0.10080E+05   -0.96917E+04 20040   0.112E+03
DAV:   3    -0.455782464308E+03   -0.21301E+04   -0.19797E+04 26955   0.538E+02
DAV:   4    -0.824659835652E+03   -0.36888E+03   -0.35896E+03 28800   0.301E+02
DAV:   5    -0.866324988967E+03   -0.41665E+02   -0.40310E+02 28800   0.862E+01
DAV:   6    -0.872808923335E+03   -0.64839E+01   -0.61565E+01 28800   0.402E+01    0.597E+01
DAV:   7    -0.617679902612E+03    0.25513E+03   -0.15148E+02 26085   0.682E+01    0.503E+01
DAV:   8    -0.616593835436E+03    0.10861E+01   -0.13025E+02 28260   0.353E+01    0.483E+01
DAV:   9    -0.598274775011E+03    0.18319E+02   -0.31842E+01 27975   0.298E+01    0.341E+01
DAV:  10    -0.600445274970E+03   -0.21705E+01   -0.45951E+00 28275   0.123E+01    0.312E+01
DAV:  11    -0.601820269933E+03   -0.13750E+01   -0.14677E+00 27540   0.102E+01    0.189E+01
DAV:  12    -0.602947024375E+03   -0.11268E+01   -0.75882E-01 27450   0.461E+00    0.171E+01
DAV:  13    -0.604234190794E+03   -0.12872E+01   -0.18245E+00 26790   0.102E+01    0.113E+01
DAV:  14    -0.604299461983E+03   -0.65271E-01   -0.21069E+00 27720   0.970E+00    0.760E+00
DAV:  15    -0.605069866744E+03   -0.77040E+00   -0.52573E-01 27780   0.518E+00    0.459E+00
DAV:  16    -0.605198718126E+03   -0.12885E+00   -0.22982E-01 28275   0.310E+00    0.375E+00
DAV:  17    -0.605225960153E+03   -0.27242E-01   -0.49945E-02 28530   0.172E+00    0.329E+00
DAV:  18    -0.605265578976E+03   -0.39619E-01   -0.84059E-02 27855   0.274E+00    0.259E+00
DAV:  19    -0.605339735027E+03   -0.74156E-01   -0.13024E-01 27630   0.289E+00    0.214E+00
DAV:  20    -0.605376014743E+03   -0.36280E-01   -0.73936E-02 28335   0.188E+00    0.187E+00
DAV:  21    -0.605436167999E+03   -0.60153E-01   -0.10838E-01 28095   0.236E+00    0.131E+00
DAV:  22    -0.605451594341E+03   -0.15426E-01   -0.33442E-02 27900   0.145E+00    0.106E+00
DAV:  23    -0.605475862200E+03   -0.24268E-01   -0.33883E-02 27615   0.125E+00    0.786E-01
DAV:  24    -0.605486847522E+03   -0.10985E-01   -0.22763E-02 28455   0.966E-01    0.690E-01
DAV:  25    -0.605483921715E+03    0.29258E-02   -0.15058E-02 27360   0.101E+00    0.706E-01
DAV:  26    -0.605498778395E+03   -0.14857E-01   -0.26568E-02 27780   0.120E+00    0.405E-01
DAV:  27    -0.605501807332E+03   -0.30289E-02   -0.64927E-03 28305   0.381E-01    0.315E-01
DAV:  28    -0.605504789521E+03   -0.29822E-02   -0.10480E-02 28245   0.694E-01    0.208E-01
DAV:  29    -0.605505954584E+03   -0.11651E-02   -0.26560E-03 28305   0.294E-01    0.177E-01
DAV:  30    -0.605506494453E+03   -0.53987E-03   -0.15243E-03 26235   0.279E-01    0.105E-01
DAV:  31    -0.605506638972E+03   -0.14452E-03   -0.31139E-04 18660   0.108E-01    0.771E-02
DAV:  32    -0.605506686617E+03   -0.47645E-04   -0.30960E-04 20130   0.133E-01    0.631E-02
DAV:  33    -0.605506729416E+03   -0.42799E-04   -0.28815E-04 21945   0.126E-01    0.467E-02
DAV:  34    -0.605506734477E+03   -0.50615E-05   -0.23530E-04 19575   0.991E-02    0.513E-02
DAV:  35    -0.605506801226E+03   -0.66749E-04   -0.81675E-05 14310   0.929E-02    0.315E-02
DAV:  36    -0.605506828922E+03   -0.27695E-04   -0.74430E-05 15900   0.635E-02    0.274E-02
DAV:  37    -0.605506835152E+03   -0.62309E-05   -0.14769E-04 15765   0.717E-02
   1 F= -.60550684E+03 E0= -.60550684E+03  d E =-.981026E-14  mag=    15.9994

Sr2VF7, as DFT relaxed it:
P21/c; a 5.338, b 12.037, c 8.094, α 90.0, β 90.5, γ 90.0
Sr 4e 0.264 0.281 0.551
Sr 4e 0.737 0.061 0.320
V 4e 0.781 0.375 0.281
F 4e 0.309 0.871 0.981
F 4e 0.899 0.573 0.625
F 4e 0.985 0.234 0.295
F 4e 0.989 0.394 0.076
F 4e 0.523 0.248 0.302
F 4e 0.520 0.395 0.094
F 4e 0.287 0.038 0.220
Sr has 9 F at 2.42–2.62 Å; V has 7 F at 1.96–2.06 Å.

The relaxation of Sr2VF7 on the coarser k-mesh, printed by the script:
step   energy/eV  volume/Å³  force/(eV/Å)  pressure/GPa  cycles
   1  -455.41925    529.982        0.1029        -1.274       5
   2  -455.48351    520.003        0.0365        -0.046      16

VASP's OSZICAR for Sr2VF7, on the final 5×3×2 k-mesh:
       N       E                     dE             d eps       ncg     rms          rms(c)
DAV:   1     0.719106860025E+04    0.71911E+04   -0.16638E+05 14560   0.197E+03
DAV:   2     0.625476840694E+03   -0.65656E+04   -0.62742E+04 18866   0.112E+03
DAV:   3    -0.483642775539E+03   -0.11091E+04   -0.10584E+04 25584   0.459E+02
DAV:   4    -0.624184896630E+03   -0.14054E+03   -0.13753E+03 26792   0.224E+02
DAV:   5    -0.640648491159E+03   -0.16464E+02   -0.15941E+02 26880   0.689E+01
DAV:   6    -0.643471162222E+03   -0.28227E+01   -0.26631E+01 26824   0.329E+01    0.474E+01
DAV:   7    -0.460973277788E+03    0.18250E+03   -0.85270E+01 25032   0.581E+01    0.279E+01
DAV:   8    -0.455390192956E+03    0.55831E+01   -0.39786E+01 25544   0.312E+01    0.197E+01
DAV:   9    -0.455100285044E+03    0.28991E+00   -0.66557E+00 26560   0.137E+01    0.168E+01
DAV:  10    -0.455227763332E+03   -0.12748E+00   -0.28120E+00 23896   0.109E+01    0.515E+00
DAV:  11    -0.455358229957E+03   -0.13047E+00   -0.51001E-01 26784   0.396E+00    0.509E+00
DAV:  12    -0.455372179503E+03   -0.13950E-01   -0.45564E-02 26720   0.148E+00    0.573E+00
DAV:  13    -0.455441192756E+03   -0.69013E-01   -0.92863E-02 23728   0.148E+00    0.733E+00
DAV:  14    -0.455466844918E+03   -0.25652E-01   -0.31038E-02 26168   0.128E+00    0.100E+01
DAV:  15    -0.455509488626E+03   -0.42644E-01   -0.59407E-02 23784   0.854E-01    0.179E+01
DAV:  16    -0.455505883972E+03    0.36047E-02   -0.56505E-03 25960   0.539E-01    0.160E+01
DAV:  17    -0.455488490155E+03    0.17394E-01   -0.81394E-02 24048   0.153E+00    0.531E+00
DAV:  18    -0.455488812442E+03   -0.32229E-03   -0.35018E-02 25200   0.984E-01    0.953E-01
DAV:  19    -0.455490231118E+03   -0.14187E-02   -0.52237E-03 26008   0.384E-01    0.124E+00
DAV:  20    -0.455490841187E+03   -0.61007E-03   -0.70000E-04 25304   0.169E-01    0.525E-01
DAV:  21    -0.455490985892E+03   -0.14471E-03   -0.42347E-04 23688   0.996E-02    0.372E-01
DAV:  22    -0.455491019998E+03   -0.34106E-04   -0.75847E-05 14936   0.684E-02    0.319E-01
DAV:  23    -0.455491009342E+03    0.10656E-04   -0.24550E-05 10880   0.455E-02
   1 F= -.45549101E+03 E0= -.45549101E+03  d E =-.105325E-24  mag=     8.0000

VF3, as DFT relaxed it:
C2/c; a 8.523, b 4.978, c 5.287, α 90.0, β 121.9, γ 90.0
V 4c 0.250 0.250 0.000
F 8f 0.685 0.072 0.753
F 4e 0.500 0.381 0.250
V has 6 F at 1.91–1.96 Å.

The relaxation of VF3 on the coarser k-mesh, printed by the script:
step  energy/eV  volume/Å³  force/(eV/Å)  pressure/GPa  cycles
   1  -74.91657    100.209        0.2013        -1.069      34
   2  -74.93241     98.215        0.1851        -0.848      23
   3  -74.94459     95.872        0.2135        -1.085      17
   4  -74.95041     94.188        0.1821         0.733      26
   5  -74.95819     95.958        0.0312         0.086      24
   6  -74.95929      95.21        0.0131        -0.014      14

VASP's OSZICAR for VF3, on the final 6×6×5 k-mesh:
       N       E                     dE             d eps       ncg     rms          rms(c)
DAV:   1     0.174930812783E+04    0.17493E+04   -0.35602E+04 19472   0.204E+03
DAV:   2     0.199985178273E+03   -0.15493E+04   -0.14745E+04 25231   0.116E+03
DAV:   3    -0.908010941895E+02   -0.29079E+03   -0.27663E+03 33122   0.519E+02
DAV:   4    -0.113779150698E+03   -0.22978E+02   -0.22347E+02 34000   0.176E+02
DAV:   5    -0.114780284205E+03   -0.10011E+01   -0.94602E+00 33064   0.323E+01
DAV:   6    -0.114885709304E+03   -0.10543E+00   -0.10064E+00 33838   0.839E+00    0.227E+01
DAV:   7    -0.767483408634E+02    0.38137E+02   -0.29787E+01 27869   0.730E+01    0.142E+01
DAV:   8    -0.744498178143E+02    0.22985E+01   -0.18002E+01 34152   0.612E+01    0.906E+00
DAV:   9    -0.746593145492E+02   -0.20950E+00   -0.60547E-01 30776   0.106E+01    0.807E+00
DAV:  10    -0.748450801174E+02   -0.18577E+00   -0.20083E+00 32280   0.141E+01    0.290E+00
DAV:  11    -0.748855937655E+02   -0.40514E-01   -0.93989E-02 33377   0.470E+00    0.264E+00
DAV:  12    -0.749298034860E+02   -0.44210E-01   -0.19140E-01 32348   0.460E+00    0.142E+00
DAV:  13    -0.749464616518E+02   -0.16658E-01   -0.17125E-02 33834   0.162E+00    0.817E-01
DAV:  14    -0.749543531175E+02   -0.78915E-02   -0.15385E-02 32278   0.147E+00    0.439E-01
DAV:  15    -0.749571824817E+02   -0.28294E-02   -0.99725E-03 33036   0.101E+00    0.211E-01
DAV:  16    -0.749576841944E+02   -0.50171E-03   -0.15029E-03 33524   0.541E-01    0.152E-01
DAV:  17    -0.749580909028E+02   -0.40671E-03   -0.24277E-03 33537   0.355E-01    0.123E-01
DAV:  18    -0.749582618434E+02   -0.17094E-03   -0.89567E-04 27154   0.201E-01    0.112E-01
DAV:  19    -0.749585974054E+02   -0.33556E-03   -0.71197E-03 32390   0.523E-01    0.992E-02
DAV:  20    -0.749587725570E+02   -0.17515E-03   -0.14098E-03 33790   0.266E-01    0.816E-02
DAV:  21    -0.749588789192E+02   -0.10636E-03   -0.99809E-04 25907   0.223E-01    0.618E-02
DAV:  22    -0.749589788829E+02   -0.99964E-04   -0.19348E-03 32123   0.279E-01    0.446E-02
DAV:  23    -0.749590599015E+02   -0.81019E-04   -0.99658E-04 23387   0.204E-01    0.303E-02
DAV:  24    -0.749591063911E+02   -0.46490E-04   -0.12959E-03 29395   0.217E-01    0.240E-02
DAV:  25    -0.749591351296E+02   -0.28739E-04   -0.50422E-04 21413   0.141E-01    0.182E-02
DAV:  26    -0.749591390113E+02   -0.38817E-05   -0.11156E-03 26347   0.199E-01    0.151E-02
DAV:  27    -0.749591417554E+02   -0.27441E-05   -0.71302E-04 24930   0.170E-01    0.102E-02
DAV:  28    -0.749591572350E+02   -0.15480E-04   -0.21899E-05 19987   0.510E-02    0.501E-03
DAV:  29    -0.749591608481E+02   -0.36130E-05   -0.68337E-05 14468   0.627E-02    0.389E-03
DAV:  30    -0.749591603441E+02    0.50398E-06   -0.10226E-04 16979   0.655E-02    0.368E-03
DAV:  31    -0.749591626546E+02   -0.23105E-05   -0.11885E-05 14269   0.363E-02
   1 F= -.74959163E+02 E0= -.74959163E+02  d E =-.601248E-12  mag=     4.0000

V2F7, as DFT relaxed it:
C2/m; a 9.527, b 10.787, c 6.187, α 90.0, β 130.3, γ 90.0
V 2b 0.500 0.000 0.000
V 2c 0.000 0.000 0.500
V 4f 0.750 0.750 0.500
F 8j 0.248 0.220 0.223
F 8j 0.436 0.873 0.726
F 8j 0.564 0.375 0.357
F 4i 0.253 0.000 0.858
V has 6 F at 1.74–1.95 Å.

The relaxation of V2F7 on the coarser k-mesh, printed by the script:
step   energy/eV  volume/Å³  force/(eV/Å)  pressure/GPa  cycles
   1  -160.09873    250.437         0.357        -1.834      30
   2   -160.1133    245.439        0.3499        -1.437      16
   3  -160.13587    239.877        0.0473         0.327      19
   4  -160.13812    243.107        0.0274        -0.068      18
   5  -160.13876    242.391        0.0088        -0.098      13

VASP's OSZICAR for V2F7, on the final 5×4×4 k-mesh:
       N       E                     dE             d eps       ncg     rms          rms(c)
DAV:   1     0.427807185169E+04    0.42781E+04   -0.72480E+04 11632   0.205E+03
DAV:   2     0.771169318952E+03   -0.35069E+04   -0.33632E+04 15440   0.122E+03
DAV:   3    -0.946464174215E+02   -0.86582E+03   -0.81057E+03 20548   0.660E+02
DAV:   4    -0.238632413262E+03   -0.14399E+03   -0.13924E+03 20928   0.324E+02
DAV:   5    -0.253264296375E+03   -0.14632E+02   -0.14192E+02 21024   0.944E+01
DAV:   6    -0.255094471889E+03   -0.18302E+01   -0.17366E+01 20888   0.374E+01    0.372E+01
DAV:   7    -0.165944207306E+03    0.89150E+02   -0.68042E+01 19296   0.830E+01    0.263E+01
DAV:   8    -0.162575314466E+03    0.33689E+01   -0.36669E+01 20504   0.462E+01    0.312E+01
DAV:   9    -0.159861576180E+03    0.27137E+01   -0.13018E+01 20632   0.454E+01    0.223E+01
DAV:  10    -0.159269308352E+03    0.59227E+00   -0.57265E+00 20000   0.274E+01    0.147E+01
DAV:  11    -0.159535862857E+03   -0.26655E+00   -0.52669E-01 20424   0.772E+00    0.130E+01
DAV:  12    -0.159995904753E+03   -0.46004E+00   -0.24162E+00 20144   0.880E+00    0.137E+01
DAV:  13    -0.159928396675E+03    0.67508E-01   -0.15341E+00 19608   0.177E+01    0.726E+00
DAV:  14    -0.159960591161E+03   -0.32194E-01   -0.36324E-01 20944   0.621E+00    0.529E+00
DAV:  15    -0.160062566946E+03   -0.10198E+00   -0.35312E-01 20200   0.602E+00    0.385E+00
DAV:  16    -0.160120214767E+03   -0.57648E-01   -0.26745E-01 20344   0.417E+00    0.234E+00
DAV:  17    -0.160128209075E+03   -0.79943E-02   -0.30468E-02 20840   0.276E+00    0.159E+00
DAV:  18    -0.160136759201E+03   -0.85501E-02   -0.23687E-02 20776   0.254E+00    0.700E-01
DAV:  19    -0.160137806730E+03   -0.10475E-02   -0.65244E-03 20912   0.919E-01    0.458E-01
DAV:  20    -0.160138239688E+03   -0.43296E-03   -0.21540E-03 21072   0.700E-01    0.249E-01
DAV:  21    -0.160138369317E+03   -0.12963E-03   -0.69565E-04 19848   0.370E-01    0.176E-01
DAV:  22    -0.160138389582E+03   -0.20265E-04   -0.29101E-04 19720   0.191E-01    0.130E-01
DAV:  23    -0.160138431750E+03   -0.42168E-04   -0.24066E-04 17744   0.204E-01    0.879E-02
DAV:  24    -0.160138488249E+03   -0.56499E-04   -0.15959E-04 16592   0.139E-01    0.674E-02
DAV:  25    -0.160138571079E+03   -0.82830E-04   -0.25452E-04 15872   0.147E-01    0.430E-02
DAV:  26    -0.160138629552E+03   -0.58473E-04   -0.28327E-04 16576   0.130E-01    0.319E-02
DAV:  27    -0.160138661502E+03   -0.31950E-04   -0.22929E-04 15216   0.106E-01    0.299E-02
DAV:  28    -0.160138671536E+03   -0.10034E-04   -0.11092E-04 14232   0.725E-02    0.267E-02
DAV:  29    -0.160138605729E+03    0.65807E-04   -0.10788E-03 17028   0.222E-01    0.291E-02
DAV:  30    -0.160138724382E+03   -0.11865E-03   -0.33940E-04 18196   0.122E-01    0.196E-02
DAV:  31    -0.160138700637E+03    0.23745E-04   -0.30921E-05 12188   0.531E-02    0.898E-03
DAV:  32    -0.160138700509E+03    0.12862E-06   -0.31897E-06  7016   0.336E-02
   1 F= -.16013870E+03 E0= -.16013870E+03  d E =-.707964E-18  mag=     6.0000

SrV3F14, as DFT relaxed it:
P-1; a 5.383, b 8.479, c 10.536, α 91.1, β 90.0, γ 93.5
Sr 2i 0.234 0.592 0.739
V 2i 0.267 0.773 0.246
V 2i 0.763 0.760 0.493
V 2i 0.765 0.760 0.000
F 2i 0.819 0.438 0.763
F 2i 0.645 0.031 0.731
F 2i 0.967 0.809 0.162
F 2i 0.087 0.770 0.401
F 2i 0.779 0.549 0.474
F 2i 0.744 0.954 0.455
F 2i 0.522 0.259 0.417
F 2i 0.747 0.961 0.998
F 2i 0.760 0.563 0.062
F 2i 0.416 0.292 0.140
F 2i 0.952 0.259 0.088
F 2i 0.055 0.234 0.363
F 2i 0.568 0.712 0.327
F 2i 0.436 0.760 0.092
Sr has 7 F at 2.42–2.53 Å; V has 6 F at 1.71–2.07 Å.

The relaxation of SrV3F14 on the coarser k-mesh, printed by the script:
step   energy/eV  volume/Å³  force/(eV/Å)  pressure/GPa  cycles
   1  -333.46138    497.294        0.4234         1.081      21
   2  -333.48728    487.413         0.434         1.402      18
   3  -333.52853    479.168        0.1885         0.384      17
   4  -333.53988    482.372        0.1769        -0.362      15
   5  -333.54677     481.97        0.0622        -0.137      16
   6  -333.54991    479.136        0.1069         0.041      14
   7  -333.55184    479.887        0.0168         0.012      15

VASP's OSZICAR for SrV3F14, on the final 4×3×2 k-mesh:
       N       E                     dE             d eps       ncg     rms          rms(c)
DAV:   1     0.820268040078E+04    0.82027E+04   -0.14037E+05 11536   0.204E+03
DAV:   2     0.152549686441E+04   -0.66772E+04   -0.64094E+04 14704   0.119E+03
DAV:   3    -0.142231950667E+03   -0.16677E+04   -0.15405E+04 19928   0.633E+02
DAV:   4    -0.481898195024E+03   -0.33967E+03   -0.32891E+03 20808   0.371E+02
DAV:   5    -0.521803089171E+03   -0.39905E+02   -0.38990E+02 20968   0.117E+02
DAV:   6    -0.527133792591E+03   -0.53307E+01   -0.51590E+01 20800   0.446E+01    0.551E+01
DAV:   7    -0.344670073137E+03    0.18246E+03   -0.12848E+02 19136   0.842E+01    0.317E+01
DAV:   8    -0.332142466413E+03    0.12528E+02   -0.80445E+01 20232   0.698E+01    0.221E+01
DAV:   9    -0.333124273505E+03   -0.98181E+00   -0.96130E+00 19904   0.315E+01    0.208E+01
DAV:  10    -0.333282031111E+03   -0.15776E+00   -0.10960E+00 21056   0.101E+01    0.175E+01
DAV:  11    -0.333703999428E+03   -0.42197E+00   -0.21499E+00 18960   0.234E+01    0.583E+00
DAV:  12    -0.333521027199E+03    0.18297E+00   -0.50485E-01 20520   0.932E+00    0.156E+00
DAV:  13    -0.333535653528E+03   -0.14626E-01   -0.77968E-02 20784   0.274E+00    0.172E+00
DAV:  14    -0.333545077592E+03   -0.94241E-02   -0.14324E-02 20800   0.859E-01    0.120E+00
DAV:  15    -0.333551605685E+03   -0.65281E-02   -0.10935E-02 19376   0.105E+00    0.362E-01
DAV:  16    -0.333551703389E+03   -0.97703E-04   -0.31320E-03 20488   0.553E-01    0.165E-01
DAV:  17    -0.333551699226E+03    0.41624E-05   -0.31233E-04 19456   0.164E-01    0.133E-01
DAV:  18    -0.333551860299E+03   -0.16107E-03   -0.84228E-05 14704   0.111E-01    0.758E-02
DAV:  19    -0.333551878312E+03   -0.18012E-04   -0.15235E-04 13976   0.191E-01    0.282E-02
DAV:  20    -0.333551887635E+03   -0.93234E-05   -0.52161E-05 11936   0.617E-02
   1 F= -.33355189E+03 E0= -.33355189E+03  d E =-.655807E-36  mag=     5.9999

SrV2F10, as DFT relaxed it:
P-1; a 5.700, b 7.486, c 9.174, α 69.6, β 82.5, γ 67.9
Sr 2i 0.779 0.799 0.399
V 2i 0.862 0.828 0.836
V 2i 0.474 0.465 0.248
F 2i 0.636 0.545 0.357
F 2i 0.562 0.199 0.392
F 2i 0.178 0.527 0.368
F 2i 0.998 0.025 0.798
F 2i 0.546 0.019 0.798
F 2i 0.861 0.761 0.036
F 2i 0.621 0.309 0.900
F 2i 0.100 0.153 0.370
F 2i 0.214 0.634 0.852
F 2i 0.708 0.630 0.856
Sr has 8 F at 2.37–2.76 Å; V has 6 F at 1.70–1.97 Å.

The relaxation of SrV2F10 on the coarser k-mesh, printed by the script:
step   energy/eV  volume/Å³  force/(eV/Å)  pressure/GPa  cycles
   1  -248.01814    346.213        0.4179         0.993      22
   2   -248.0213    339.332        0.4246          1.64      14
   3  -248.04582    341.759        0.0979         0.085      15
   4  -248.04244    340.051        0.1477        -0.414      16
   5  -248.05497    340.034        0.0383         0.093      13

VASP's OSZICAR for SrV2F10, on the final 5×4×3 k-mesh:
       N       E                     dE             d eps       ncg     rms          rms(c)
DAV:   1     0.565974664883E+04    0.56597E+04   -0.10256E+05 18544   0.200E+03
DAV:   2     0.909877546280E+03   -0.47499E+04   -0.45585E+04 23780   0.115E+03
DAV:   3    -0.173221149201E+03   -0.10831E+04   -0.10016E+04 32028   0.566E+02
DAV:   4    -0.364588654527E+03   -0.19137E+03   -0.18582E+03 34120   0.318E+02
DAV:   5    -0.384910901593E+03   -0.20322E+02   -0.19755E+02 34088   0.911E+01
DAV:   6    -0.387536900302E+03   -0.26260E+01   -0.25152E+01 34136   0.390E+01    0.473E+01
DAV:   7    -0.255115366713E+03    0.13242E+03   -0.10986E+02 31040   0.812E+01    0.258E+01
DAV:   8    -0.247057246488E+03    0.80581E+01   -0.48514E+01 32720   0.606E+01    0.181E+01
DAV:   9    -0.247768673561E+03   -0.71143E+00   -0.46211E+00 32376   0.227E+01    0.172E+01
DAV:  10    -0.247899371572E+03   -0.13070E+00   -0.93042E-01 34184   0.920E+00    0.125E+01
DAV:  11    -0.248028928419E+03   -0.12956E+00   -0.83461E-01 30600   0.157E+01    0.439E+00
DAV:  12    -0.248030420442E+03   -0.14920E-02   -0.18122E-01 33640   0.467E+00    0.180E+00
DAV:  13    -0.248047399936E+03   -0.16979E-01   -0.33370E-02 33648   0.208E+00    0.126E+00
DAV:  14    -0.248055010709E+03   -0.76108E-02   -0.11226E-02 31800   0.779E-01    0.752E-01
DAV:  15    -0.248054772605E+03    0.23810E-03   -0.42000E-03 32712   0.865E-01    0.191E-01
DAV:  16    -0.248054884144E+03   -0.11154E-03   -0.80144E-04 32632   0.326E-01    0.160E-01
DAV:  17    -0.248054988031E+03   -0.10389E-03   -0.20500E-04 31208   0.138E-01    0.664E-02
DAV:  18    -0.248055030721E+03   -0.42690E-04   -0.46397E-05 20480   0.128E-01    0.451E-02
DAV:  19    -0.248055024376E+03    0.63454E-05   -0.27188E-05 16144   0.151E-01
   1 F= -.24805502E+03 E0= -.24805502E+03  d E =-.338954E-15  mag=     4.0000
